# A search for hops corrected by DFT for S2: LiAgH2O2

Its self-consistent runs
| Program | Functional | Cutoff (eV) | Cell | Å³/atom | k-points | Energy (eV) | Pressure (GPa) | Largest force (eV/Å) |
| --- | --- | --- | --- | --- | --- | --- | --- | --- |
| VASP | r2scan+rvv10 (charge +1) | 600 | Li8Ag9O16H16 | 9.035 | 1 | −405.73922 | −1.047 | 0.7851 |
| VASP | r2scan+rvv10 (charge +1) | 600 | Li8Ag9O16H16 | 9.035 | 1 | −405.80476 | −0.855 | 0.1199 |
| VASP | r2scan+rvv10 (charge +1) | 600 | Li8Ag9O16H16 | 9.035 | 1 | −405.03641 | −0.307 | 2.0513 |
| VASP | r2scan+rvv10 (charge +1) | 600 | Li8Ag9O16H16 | 9.035 | 1 | −405.16325 | −0.022 | 0.3684 |
| VASP | r2scan+rvv10 (charge +1) | 600 | Li8Ag9O16H16 | 9.035 | 1 | −405.03343 | −0.144 | 0.3649 |
| VASP | r2scan+rvv10 (charge +1) | 600 | Li8Ag9O16H16 | 9.035 | 1 | −405.10970 | −0.316 | 0.2253 |
| VASP | r2scan+rvv10 (charge +1) | 600 | Li8Ag9O16H16 | 9.035 | 1 | −405.07394 | −0.359 | 0.3255 |
| VASP | r2scan+rvv10 (charge +1) | 600 | Li8Ag9O16H16 | 9.035 | 1 | −405.11669 | −0.338 | 0.1649 |
| VASP | r2scan+rvv10 (charge +1) | 600 | Li8Ag9O16H16 | 9.035 | 1 | −405.03019 | −0.152 | 0.3529 |
| VASP | r2scan+rvv10 (charge +1) | 600 | Li8Ag9O16H16 | 9.035 | 1 | −405.09558 | −0.216 | 0.2344 |
| VASP | r2scan+rvv10 (charge +1) | 600 | Li8Ag9O16H16 | 9.035 | 1 | −405.11284 | −0.112 | 0.3429 |
| VASP | r2scan+rvv10 (charge +1) | 600 | Li8Ag9O16H16 | 9.035 | 1 | −405.12220 | −0.126 | 0.2982 |
| VASP | r2scan+rvv10 (charge +1) | 600 | Li8Ag9O16H16 | 9.035 | 1 | −405.11784 | −0.066 | 0.3681 |
| VASP | r2scan+rvv10 (charge +1) | 600 | Li8Ag9O16H16 | 9.035 | 1 | −405.09370 | 0.283 | 1.0257 |
| VASP | r2scan+rvv10 (charge +1) | 600 | Li8Ag9O16H16 | 9.035 | 1 | −405.13140 | −0.020 | 0.2233 |
| VASP | r2scan+rvv10 (charge +1) | 600 | Li8Ag9O16H16 | 9.035 | 1 | −405.10868 | −0.102 | 0.3400 |
| VASP | r2scan+rvv10 (charge +1) | 600 | Li8Ag9O16H16 | 9.035 | 1 | −405.12859 | −0.062 | 0.2439 |
| VASP | r2scan+rvv10 (charge +1) | 600 | Li8Ag9O16H16 | 9.035 | 1 | −405.09483 | −0.385 | 0.3117 |
| VASP | r2scan+rvv10 (charge +1) | 600 | Li8Ag9O16H16 | 9.035 | 1 | −405.13283 | −0.325 | 0.1286 |
